# A pull to the peak of the stress for F1-1: NaInAgHgO2

Its self-consistent runs, the preliminary ones and those for corrections included. Energies and band edges depend on the cutoff and k-points, and different programs and functionals share no zero
| Program | Functional | Cutoff (eV) | Cell | Å³/atom | k-points | Energy (eV) | Pressure (GPa) | Largest force (eV/Å) |
| --- | --- | --- | --- | --- | --- | --- | --- | --- |
| Our DFT code | r2scan+rvv10 | 500 | Na6Ag6Hg6In6O12 | 15.512 | 33 | −177979.95756 | 0.002 | 0.0063 |
| Our DFT code | r2scan+rvv10 | 500 | Na6Ag6Hg6In6O12 | 15.512 | 48 | −177979.96113 | 0.005 | 0.0529 |
| Our DFT code | r2scan+rvv10 | 500 | Na6Ag6Hg6In6O12 | 15.580 | 48 | −177979.94739 | −0.066 | 0.0007 |
| Our DFT code | r2scan+rvv10 | 500 | Na6Ag6Hg6In6O12 | 15.768 | 48 | −177979.93090 | −1.011 | 0.0010 |
| Our DFT code | r2scan+rvv10 | 500 | Na6Ag6Hg6In6O12 | 15.696 | 48 | −177979.92813 | −0.600 | 0.0014 |
| Our DFT code | r2scan+rvv10 | 500 | Na6Ag6Hg6In6O12 | 15.579 | 48 | −177979.93579 | −0.036 | 0.0007 |
| Our DFT code | r2scan+rvv10 | 500 | Na6Ag6Hg6In6O12 | 15.614 | 48 | −177979.95010 | −0.255 | 0.0012 |
| Our DFT code | r2scan+rvv10 | 500 | Na6Ag6Hg6In6O12 | 15.614 | 48 | −177979.95012 | −0.253 | 0.0019 |
| Our DFT code | r2scan+rvv10 | 500 | Na6Ag6Hg6In6O12 | 15.912 | 48 | −177979.79190 | −0.458 | 0.0016 |
| Our DFT code | r2scan+rvv10 | 500 | Na6Ag6Hg6In6O12 | 15.967 | 48 | −177979.81132 | −0.648 | 0.0010 |
| Our DFT code | r2scan+rvv10 | 500 | Na6Ag6Hg6In6O12 | 15.957 | 48 | −177979.81328 | −0.576 | 0.0008 |
| Our DFT code | r2scan+rvv10 | 500 | Na6Ag6Hg6In6O12 | 15.958 | 48 | −177979.81330 | −0.584 | 0.0014 |
| Our DFT code | r2scan+rvv10 | 500 | Na6Ag6Hg6In6O12 | 15.715 | 48 | −177979.91398 | −0.401 | 0.0006 |
| Our DFT code | r2scan+rvv10 | 500 | Na6Ag6Hg6In6O12 | 15.720 | 48 | −177979.91537 | −0.416 | 0.0014 |
| Our DFT code | r2scan+rvv10 | 500 | Na6Ag6Hg6In6O12 | 15.717 | 48 | −177979.91539 | −0.402 | 0.0005 |
| Our DFT code | r2scan+rvv10 | 500 | Na6Ag6Hg6In6O12 | 15.819 | 48 | −177979.86894 | −0.454 | 0.0006 |
| Our DFT code | r2scan+rvv10 | 500 | Na6Ag6Hg6In6O12 | 15.830 | 48 | −177979.86914 | −0.501 | 0.0015 |
| Our DFT code | r2scan+rvv10 | 500 | Na6Ag6Hg6In6O12 | 15.942 | 48 | −177979.81303 | −0.522 | 0.0005 |
| Our DFT code | r2scan+rvv10 | 500 | Na6Ag6Hg6In6O12 | 15.958 | 48 | −177979.81328 | −0.586 | 0.0013 |
| Our DFT code | r2scan+rvv10 | 500 | Na6Ag6Hg6In6O12 | 16.086 | 48 | −177979.74983 | −0.640 | 0.0009 |
| Our DFT code | r2scan+rvv10 | 500 | Na6Ag6Hg6In6O12 | 16.091 | 48 | −177979.75009 | −0.646 | 0.0018 |
| Our DFT code | r2scan+rvv10 | 500 | Na6Ag6Hg6In6O12 | 16.222 | 48 | −177979.68176 | −0.705 | 0.0008 |
| Our DFT code | r2scan+rvv10 | 500 | Na6Ag6Hg6In6O12 | 16.224 | 48 | −177979.68311 | −0.677 | 0.0005 |
| Our DFT code | r2scan+rvv10 | 500 | Na6Ag6Hg6In6O12 | 16.223 | 48 | −177979.68351 | −0.649 | 0.0002 |
| Our DFT code | r2scan+rvv10 | 500 | Na6Ag6Hg6In6O12 | 16.351 | 48 | −177979.61651 | −0.692 | 0.0010 |
| Our DFT code | r2scan+rvv10 | 500 | Na6Ag6Hg6In6O12 | 16.348 | 48 | −177979.61643 | −0.684 | 0.0009 |
| Our DFT code | r2scan+rvv10 | 500 | Na6Ag6Hg6In6O12 | 16.470 | 48 | −177979.54566 | −0.725 | 0.0005 |
| Our DFT code | r2scan+rvv10 | 500 | Na6Ag6Hg6In6O12 | 16.590 | 48 | −177979.47227 | −0.744 | 0.0008 |
| Our DFT code | r2scan+rvv10 | 500 | Na6Ag6Hg6In6O12 | 16.593 | 48 | −177979.47380 | −0.725 | 0.0001 |
| Our DFT code | r2scan+rvv10 | 500 | Na6Ag6Hg6In6O12 | 16.596 | 48 | −177979.48164 | −0.623 | 0.0019 |
| Our DFT code | r2scan+rvv10 | 500 | Na6Ag6Hg6In6O12 | 16.588 | 48 | −177979.53324 | −0.896 | 0.0005 |
| Our DFT code | r2scan+rvv10 | 500 | Na6Ag6Hg6In6O12 | 16.565 | 48 | −177979.57347 | −1.160 | 0.0006 |
| Our DFT code | r2scan+rvv10 | 500 | Na6Ag6Hg6In6O12 | 16.418 | 48 | −177979.59293 | −0.602 | 0.0012 |
| Our DFT code | r2scan+rvv10 | 500 | Na6Ag6Hg6In6O12 | 16.373 | 48 | −177979.59620 | −0.478 | 0.0003 |
| Our DFT code | r2scan+rvv10 | 500 | Na6Ag6Hg6In6O12 | 16.381 | 48 | −177979.59615 | −0.507 | 0.0020 |
| Our DFT code | r2scan+rvv10 | 500 | Na6Ag6Hg6In6O12 | 16.409 | 48 | −177979.58157 | −0.706 | 0.0018 |
| Our DFT code | r2scan+rvv10 | 500 | Na6Ag6Hg6In6O12 | 16.531 | 48 | −177979.50899 | −0.739 | 0.0004 |
